# A shear to the peak of the stress for S1: K4CrIr2O8

Its self-consistent runs, the preliminary ones and those for corrections included. Energies and band edges depend on the cutoff and k-points, and different programs and functionals share no zero. A gap that is reported also takes in k-points off these meshes
| Program | Functional | Cutoff (eV) | Cell | Å³/atom | k-points | Energy (eV) | Band edges on its mesh (eV) | Pressure (GPa) | Largest force (eV/Å) |
| --- | --- | --- | --- | --- | --- | --- | --- | --- | --- |
| Our DFT code | r2scan+rvv10 (spin) | 500 | K8Cr2Ir4O16 | 17.651 | 13 | −75978.69231 |  | −0.274 | 0.7822 |
| Our DFT code | r2scan+rvv10 (spin) | 500 | K8Cr2Ir4O16 | 17.586 | 20 | −75978.71454 | 6.6844 7.1002 | 0.001 | 0.0066 |
| Our DFT code | r2scan+rvv10 (spin) | 500 | K8Cr2Ir4O16 | 17.586 | 68 | −75978.71456 | 6.6845 7.1001 | 0.001 | 0.0066 |
| Our DFT code | r2scan+rvv10 (spin) | 500 | K8Cr2Ir4O16 | 17.586 | 37 | −75978.71459 | 6.6813 7.1014 | 0.001 | 0.0066 |
| Our DFT code | r2scan+rvv10 (spin) | 500 | K8Cr2Ir4O16 | 17.586 | 37 | −75978.71038 | 6.6827 7.1042 | 0.023 | 0.0019 |
| Our DFT code | r2scan+rvv10 (spin) | 500 | K8Cr2Ir4O16 | 17.762 | 37 | −75978.68309 | 6.5558 6.9683 | −0.622 | 0.0014 |
| Our DFT code | r2scan+rvv10 (spin) | 500 | K8Cr2Ir4O16 | 17.762 | 37 | −75978.70701 | 6.5880 7.0049 | −0.163 | 0.0014 |
| Our DFT code | r2scan+rvv10 (spin) | 500 | K8Cr2Ir4O16 | 17.762 | 37 | −75978.69899 | 6.5992 7.0238 | −0.324 | 0.0009 |
| Our DFT code | r2scan+rvv10 (spin) | 500 | K8Cr2Ir4O16 | 17.613 | 37 | −75978.71060 | 6.6669 7.0867 | −0.001 | 0.0013 |
| Our DFT code | r2scan+rvv10 (spin) | 500 | K8Cr2Ir4O16 | 17.695 | 37 | −75978.65377 | 6.6245 7.0490 | 0.085 | 0.0013 |
| Our DFT code | r2scan+rvv10 (spin) | 500 | K8Cr2Ir4O16 | 17.760 | 37 | −75978.65440 | 6.5901 7.0134 | 0.001 | 0.0012 |
| Our DFT code | r2scan+rvv10 (spin) | 500 | K8Cr2Ir4O16 | 17.761 | 37 | −75978.65441 | 6.5895 7.0128 | −0.001 | 0.0011 |
| Our DFT code | r2scan+rvv10 (spin) | 500 | K8Cr2Ir4O16 | 17.955 | 37 | −75978.48489 | 6.4979 6.9218 | 0.143 | 0.0020 |
| Our DFT code | r2scan+rvv10 (spin) | 500 | K8Cr2Ir4O16 | 18.046 | 37 | −75978.48636 | 6.4536 6.8772 | 0.002 | 0.0021 |
| Our DFT code | r2scan+rvv10 (spin) | 500 | K8Cr2Ir4O16 | 18.044 | 37 | −75978.48649 | 6.4536 6.8769 | 0.001 | 0.0012 |
| Our DFT code | r2scan+rvv10 (spin) | 500 | K8Cr2Ir4O16 | 18.327 | 37 | −75978.23601 | 6.3374 6.7540 | 0.136 | 0.0005 |
| Our DFT code | r2scan+rvv10 (spin) | 500 | K8Cr2Ir4O16 | 18.402 | 37 | −75978.23766 | 6.3002 6.7162 | 0.027 | 0.0003 |
| Our DFT code | r2scan+rvv10 (spin) | 500 | K8Cr2Ir4O16 | 18.417 | 37 | −75978.23803 | 6.2913 6.7070 | −0.003 | 0.0008 |
| Our DFT code | r2scan+rvv10 (spin) | 500 | K8Cr2Ir4O16 | 18.792 | 37 | −75977.96377 | 6.1621 6.5542 | −0.002 | 0.0017 |
| Our DFT code | r2scan+rvv10 (spin) | 500 | K8Cr2Ir4O16 | 18.796 | 37 | −75977.96362 | 6.1677 6.5612 | 0.027 | 0.0005 |
| Our DFT code | r2scan+rvv10 (spin) | 500 | K8Cr2Ir4O16 | 18.813 | 37 | −75977.96373 | 6.1591 6.5528 | 0.000 | 0.0021 |
| Our DFT code | r2scan+rvv10 (spin) | 500 | K8Cr2Ir4O16 | 18.230 | 37 | −75978.36997 | 6.3696 6.7900 | −0.018 | 0.0016 |
| Our DFT code | r2scan+rvv10 (spin) | 500 | K8Cr2Ir4O16 | 18.220 | 37 | −75978.36996 | 6.3743 6.7947 | −0.000 | 0.0013 |
| Our DFT code | r2scan+rvv10 (spin) | 500 | K8Cr2Ir4O16 | 18.614 | 37 | −75978.09716 | 6.2236 6.6292 | 0.048 | 0.0002 |
| Our DFT code | r2scan+rvv10 (spin) | 500 | K8Cr2Ir4O16 | 18.639 | 37 | −75978.09832 | 6.2058 6.6101 | −0.005 | 0.0018 |
| Our DFT code | r2scan+rvv10 (spin) | 500 | K8Cr2Ir4O16 | 18.726 | 37 | −75978.02879 | 6.1824 6.5808 | 0.027 | 0.0020 |
| Our DFT code | r2scan+rvv10 (spin) | 500 | K8Cr2Ir4O16 | 18.743 | 37 | −75978.02918 | 6.1720 6.5701 | −0.001 | 0.0019 |
